# A search under pressure: YScAl16Hg2O28

DFT here is VASP in r²SCAN+rVV10.

S2 at 5 GPa, as DFT relaxed it:
P1; a 7.147, b 7.355, c 9.485, α 96.9, β 97.0, γ 97.4
Y 0.090 0.188 0.508
Sc 0.116 0.689 0.458
Al 0.142 0.962 0.773
Al 0.535 0.123 0.981
Al 0.077 0.646 0.166
Al 0.702 0.526 0.234
Al 0.400 0.744 0.953
Al 0.800 0.860 0.945
Al 0.339 0.398 0.225
Al 0.943 0.273 0.186
Al 0.668 0.484 0.948
Al 0.009 0.572 0.763
Al 0.598 0.190 0.424
Al 0.214 0.027 0.194
Al 0.825 0.196 0.763
Al 0.249 0.343 0.938
Al 0.826 0.921 0.227
Al 0.463 0.787 0.237
Hg 0.553 0.871 0.600
Hg 0.472 0.523 0.614
O 0.470 0.307 0.875
O 0.125 0.921 0.589
O 0.253 0.802 0.097
O 0.060 0.870 0.299
O 0.355 0.938 0.866
O 0.944 0.511 0.292
O 0.850 0.676 0.070
O 0.714 0.049 0.864
O 0.597 0.679 0.870
O 0.484 0.557 0.108
O 0.416 0.241 0.551
O 0.604 0.919 0.087
O 0.296 0.626 0.312
O 0.113 0.415 0.084
O 0.962 0.800 0.816
O 0.045 0.498 0.587
O 0.725 0.323 0.085
O 0.563 0.389 0.335
O 0.824 0.429 0.816
O 0.171 0.245 0.299
O 0.341 0.189 0.085
O 0.226 0.555 0.863
O 0.763 0.136 0.578
O 0.963 0.033 0.091
O 0.819 0.148 0.323
O 0.078 0.187 0.800
O 0.695 0.760 0.319
O 0.432 0.005 0.323
Y has 6 O at 2.20–2.50 Å; Sc has 5 O at 1.97–2.17 Å; Al has 4 to 6 O at 1.70–2.11 Å; Hg has 1 or 2 O at 2.07–2.73 Å.

VASP's OSZICAR for S2 at 5 GPa, and the stress from its OUTCAR, to which the script adds a correction for the finite basis (the Pulay stress):
       N       E                     dE             d eps       ncg     rms          rms(c)
DAV:   1    -0.550542110045E+03   -0.55054E+03   -0.10418E+01 10712   0.164E+01    0.604E+00
DAV:   2    -0.550445526510E+03    0.96584E-01   -0.65178E-01 13496   0.485E+00    0.544E+00
DAV:   3    -0.550431875652E+03    0.13651E-01   -0.12309E-01 13680   0.170E+00    0.285E+00
DAV:   4    -0.550431393551E+03    0.48210E-03   -0.26588E-02 13480   0.101E+00    0.774E-01
DAV:   5    -0.550429767228E+03    0.16263E-02   -0.61680E-03 13112   0.419E-01    0.195E-01
DAV:   6    -0.550429842542E+03   -0.75315E-04   -0.77071E-04 10720   0.148E-01    0.154E-01
DAV:   7    -0.550429774873E+03    0.67669E-04   -0.11085E-04 10552   0.818E-02    0.238E-02
DAV:   8    -0.550429775827E+03   -0.95422E-06   -0.13521E-05  5864   0.337E-02
   1 F= -.55042978E+03 E0= -.55042978E+03  d E =-.513097E-44
  in kB      47.80702    47.69871    47.94791     0.10057     0.00478    -0.03185
  external pressure =       47.82 kB  Pullay stress =        0.00 kB

S3 at 5 GPa, as DFT relaxed it:
P1; a 7.194, b 7.359, c 9.477, α 100.1, β 94.3, γ 97.6
Y 0.087 0.144 0.492
Sc 0.591 0.205 0.440
Al 0.160 0.942 0.761
Al 0.537 0.121 0.980
Al 0.067 0.660 0.174
Al 0.692 0.542 0.237
Al 0.404 0.741 0.952
Al 0.807 0.857 0.941
Al 0.329 0.411 0.225
Al 0.938 0.282 0.188
Al 0.678 0.480 0.949
Al 0.024 0.560 0.759
Al 0.203 0.036 0.185
Al 0.101 0.652 0.457
Al 0.848 0.182 0.771
Al 0.256 0.338 0.937
Al 0.813 0.929 0.219
Al 0.445 0.797 0.238
Hg 0.600 0.846 0.593
Hg 0.453 0.526 0.625
O 0.483 0.302 0.879
O 0.132 0.871 0.574
O 0.246 0.801 0.095
O 0.043 0.892 0.295
O 0.363 0.927 0.861
O 0.931 0.536 0.304
O 0.845 0.682 0.076
O 0.723 0.043 0.867
O 0.609 0.670 0.872
O 0.475 0.565 0.113
O 0.385 0.238 0.575
O 0.597 0.925 0.085
O 0.274 0.643 0.324
O 0.110 0.424 0.087
O 0.976 0.790 0.814
O 0.056 0.491 0.576
O 0.726 0.333 0.090
O 0.544 0.414 0.336
O 0.844 0.419 0.820
O 0.161 0.261 0.298
O 0.337 0.193 0.082
O 0.237 0.544 0.856
O 0.789 0.114 0.586
O 0.961 0.038 0.085
O 0.817 0.161 0.318
O 0.095 0.169 0.798
O 0.675 0.783 0.318
O 0.402 0.019 0.318
Y has 7 O at 2.20–2.58 Å; Sc has 5 O at 1.94–2.17 Å; Al has 4 to 6 O at 1.70–2.12 Å; Hg has 1 or 2 O at 2.07–2.67 Å.

VASP's OSZICAR for S3 at 5 GPa, and the stress from its OUTCAR, to which the script adds a correction for the finite basis (the Pulay stress):
       N       E                     dE             d eps       ncg     rms          rms(c)
DAV:   1    -0.550418795201E+03   -0.55042E+03   -0.10316E+01 10760   0.165E+01    0.609E+00
DAV:   2    -0.550326156534E+03    0.92639E-01   -0.64802E-01 13640   0.488E+00    0.549E+00
DAV:   3    -0.550312919291E+03    0.13237E-01   -0.12026E-01 13456   0.171E+00    0.279E+00
DAV:   4    -0.550311867623E+03    0.10517E-02   -0.22153E-02 13400   0.980E-01    0.760E-01
DAV:   5    -0.550310845654E+03    0.10220E-02   -0.37192E-03 12616   0.385E-01    0.164E-01
DAV:   6    -0.550310884641E+03   -0.38987E-04   -0.99165E-04 12576   0.150E-01    0.103E-01
DAV:   7    -0.550310832781E+03    0.51860E-04   -0.16609E-04 11448   0.985E-02    0.260E-02
DAV:   8    -0.550310823028E+03    0.97535E-05   -0.17660E-05  6328   0.310E-02
   1 F= -.55031082E+03 E0= -.55031082E+03  d E =-.102907E-32
  in kB      47.67432    48.05438    47.77692     0.24731     0.05949     0.06395
  external pressure =       47.84 kB  Pullay stress =        0.00 kB

S17 at 5 GPa, as DFT relaxed it:
P1; a 7.217, b 7.359, c 9.391, α 95.3, β 99.8, γ 98.6
Y 0.487 0.049 0.462
Sc 0.926 0.983 0.413
Al 0.297 0.369 0.918
Al 0.491 0.779 0.168
Al 0.901 0.235 0.701
Al 0.850 0.913 0.111
Al 0.027 0.631 0.887
Al 0.229 0.040 0.125
Al 0.594 0.456 0.700
Al 0.613 0.170 0.156
Al 0.743 0.845 0.700
Al 0.995 0.296 0.135
Al 0.427 0.755 0.891
Al 0.405 0.431 0.328
Al 0.570 0.137 0.881
Al 0.724 0.533 0.125
Al 0.180 0.977 0.713
Al 0.115 0.670 0.174
Hg 0.855 0.549 0.452
Hg 0.194 0.539 0.580
O 0.168 0.231 0.030
O 0.335 0.171 0.796
O 0.561 0.586 0.256
O 0.950 0.015 0.738
O 0.914 0.739 0.247
O 0.835 0.200 0.512
O 0.777 0.111 0.021
O 0.932 0.503 0.034
O 0.071 0.410 0.800
O 0.309 0.855 0.257
O 0.678 0.255 0.746
O 0.679 0.975 0.252
O 0.487 0.406 0.514
O 0.545 0.339 0.016
O 0.645 0.731 0.030
O 0.798 0.634 0.757
O 0.039 0.089 0.235
O 0.426 0.530 0.793
O 0.429 0.203 0.262
O 0.676 0.841 0.514
O 0.291 0.619 0.022
O 0.427 0.978 0.030
O 0.556 0.905 0.782
O 0.804 0.354 0.235
O 0.191 0.774 0.792
O 0.178 0.476 0.265
O 0.194 0.977 0.529
O 0.040 0.841 0.026
Y has 7 O at 2.23–2.65 Å; Sc has 6 O at 2.02–2.33 Å; Al has 4 to 6 O at 1.71–2.11 Å; Hg has 4 or 5 O at 2.33–2.73 Å.

VASP's OSZICAR for S17 at 5 GPa, and the stress from its OUTCAR, to which the script adds a correction for the finite basis (the Pulay stress):
       N       E                     dE             d eps       ncg     rms          rms(c)
DAV:   1    -0.550337923740E+03   -0.55034E+03   -0.10557E+01 10528   0.160E+01    0.616E+00
DAV:   2    -0.550222387788E+03    0.11554E+00   -0.65182E-01 13672   0.490E+00    0.552E+00
DAV:   3    -0.550208530815E+03    0.13857E-01   -0.12130E-01 13416   0.170E+00    0.289E+00
DAV:   4    -0.550207998749E+03    0.53207E-03   -0.23275E-02 13488   0.915E-01    0.727E-01
DAV:   5    -0.550206784704E+03    0.12140E-02   -0.51010E-03 13368   0.359E-01    0.193E-01
DAV:   6    -0.550206837134E+03   -0.52430E-04   -0.43925E-04 12632   0.115E-01    0.140E-01
DAV:   7    -0.550206756011E+03    0.81123E-04   -0.48421E-05  7648   0.509E-02    0.351E-02
DAV:   8    -0.550206770942E+03   -0.14931E-04   -0.15796E-05  5888   0.312E-02    0.155E-02
DAV:   9    -0.550206763549E+03    0.73937E-05   -0.76680E-06  5496   0.265E-02
   1 F= -.55020676E+03 E0= -.55020676E+03  d E =-.348738E-38
  in kB      47.45661    47.52370    47.75265    -0.07734    -0.04053     0.07180
  external pressure =       47.58 kB  Pullay stress =        0.00 kB

Hg at 5 GPa, as DFT relaxed it:
I4/mmm; a 4.020, b 4.020, c 2.773, α 90.0, β 90.0, γ 90.0
Hg 2a 0.000 0.000 0.000
Hg has 10 neighbours at 2.77–3.16 Å.

VASP's OSZICAR for Hg at 5 GPa, and the stress from its OUTCAR, to which the script adds a correction for the finite basis (the Pulay stress):
       N       E                     dE             d eps       ncg     rms          rms(c)
DAV:   1    -0.486533650723E+02   -0.48653E+02   -0.28311E-01 32528   0.928E+00    0.150E+00
DAV:   2    -0.486358837430E+02    0.17481E-01   -0.32027E-02 37629   0.320E+00    0.991E-01
DAV:   3    -0.486351969732E+02    0.68677E-03   -0.33698E-03 36630   0.668E-01    0.420E-01
DAV:   4    -0.486350404758E+02    0.15650E-03   -0.22413E-04 30231   0.270E-01    0.903E-02
DAV:   5    -0.486350234838E+02    0.16992E-04   -0.19693E-05 33573   0.451E-02    0.153E-02
DAV:   6    -0.486350251774E+02   -0.16936E-05   -0.11151E-06 30030   0.800E-03    0.720E-03
DAV:   7    -0.486350267501E+02   -0.15727E-05   -0.25420E-07 22780   0.482E-03    0.187E-03
DAV:   8    -0.486350269184E+02   -0.16832E-06   -0.17504E-08 18188   0.188E-03
   1 F= -.48635027E+02 E0= -.48634329E+02  d E =-.139639E-02
  in kB      32.77210    32.77210    74.99250     0.00000    -0.00000     0.00000
  external pressure =       46.85 kB  Pullay stress =        0.00 kB

HgO at 5 GPa, as DFT relaxed it:
Pnma; a 6.619, b 5.280, c 3.408, α 90.0, β 90.0, γ 90.0
Hg 4c 0.614 0.750 0.253
O 4c 0.864 0.750 0.604
Hg has 2 O at 2.04–2.05 Å.

VASP's OSZICAR for HgO at 5 GPa, and the stress from its OUTCAR, to which the script adds a correction for the finite basis (the Pulay stress):
       N       E                     dE             d eps       ncg     rms          rms(c)
DAV:   1    -0.221292573905E+03   -0.22129E+03   -0.16187E+00  6896   0.135E+01    0.216E+00
DAV:   2    -0.221264826055E+03    0.27748E-01   -0.15596E-01  8200   0.389E+00    0.123E+00
DAV:   3    -0.221263840887E+03    0.98517E-03   -0.12985E-02  7832   0.154E+00    0.547E-01
DAV:   4    -0.221263717357E+03    0.12353E-03   -0.13626E-03  6800   0.260E-01    0.116E-01
DAV:   5    -0.221263722035E+03   -0.46778E-05   -0.24484E-04  7744   0.174E-01    0.479E-02
DAV:   6    -0.221263723951E+03   -0.19161E-05   -0.26913E-05  6232   0.666E-02    0.150E-02
DAV:   7    -0.221263727801E+03   -0.38496E-05   -0.18601E-06  3424   0.148E-02    0.344E-03
DAV:   8    -0.221263729244E+03   -0.14435E-05   -0.13349E-06  3376   0.114E-02
   1 F= -.22126373E+03 E0= -.22126373E+03  d E =-.422718E-56
  in kB      46.77851    45.11697    46.90522     0.00000    -0.00000     0.00000
  external pressure =       46.27 kB  Pullay stress =        0.00 kB

ScAlO3 at 5 GPa, as DFT relaxed it:
Pnma; a 5.187, b 7.122, c 4.884, α 90.0, β 90.0, γ 90.0
Sc 4c 0.929 0.750 0.479
Al 4a 0.500 0.000 0.500
O 8d 0.694 0.939 0.190
O 4c 0.957 0.250 0.120
Sc has 6 O at 2.05–2.30 Å; Al has 6 O at 1.87–1.89 Å.

VASP's OSZICAR for ScAlO3 at 5 GPa, and the stress from its OUTCAR, to which the script adds a correction for the finite basis (the Pulay stress):
       N       E                     dE             d eps       ncg     rms          rms(c)
DAV:   1    -0.223325890652E+03   -0.22333E+03   -0.42547E+00  5280   0.168E+01    0.349E+00
DAV:   2    -0.223092302645E+03    0.23359E+00   -0.53376E-01  5944   0.930E+00    0.232E+00
DAV:   3    -0.223098685539E+03   -0.63829E-02   -0.12234E-01  6312   0.264E+00    0.179E+00
DAV:   4    -0.223112054263E+03   -0.13369E-01   -0.71870E-02  6184   0.259E+00    0.899E-01
DAV:   5    -0.223100843584E+03    0.11211E-01   -0.56283E-02  6168   0.224E+00    0.240E-01
DAV:   6    -0.223099847684E+03    0.99590E-03   -0.36451E-03  6128   0.793E-01    0.782E-02
DAV:   7    -0.223099890198E+03   -0.42514E-04   -0.30429E-04  6432   0.176E-01    0.203E-02
DAV:   8    -0.223099904210E+03   -0.14012E-04   -0.38316E-06  3168   0.335E-02    0.208E-02
DAV:   9    -0.223099894265E+03    0.99455E-05   -0.21235E-06  2320   0.351E-02    0.435E-03
DAV:  10    -0.223099895325E+03   -0.10599E-05   -0.17744E-06  2304   0.133E-02
   1 F= -.22309990E+03 E0= -.22309990E+03  d E =-.225460E-38
  in kB      43.70723    43.67643    43.41344     0.00000     0.00000     0.00000
  external pressure =       43.60 kB  Pullay stress =        0.00 kB

YAlO3 at 5 GPa, as DFT relaxed it:
Pnma; a 5.259, b 7.312, c 5.140, α 90.0, β 90.0, γ 90.0
Y 4c 0.450 0.250 0.511
Al 4b 0.000 0.500 0.500
O 8d 0.792 0.957 0.207
O 4c 0.981 0.750 0.581
Y has 8 O at 2.24–2.56 Å; Al has 6 O at 1.88–1.90 Å.

VASP's OSZICAR for YAlO3 at 5 GPa, and the stress from its OUTCAR, to which the script adds a correction for the finite basis (the Pulay stress):
       N       E                     dE             d eps       ncg     rms          rms(c)
DAV:   1    -0.250460880797E+03   -0.25046E+03   -0.42963E+00  4152   0.143E+01    0.352E+00
DAV:   2    -0.250411706874E+03    0.49174E-01   -0.22838E-01  5040   0.330E+00    0.253E+00
DAV:   3    -0.250409311922E+03    0.23950E-02   -0.42410E-02  5120   0.980E-01    0.136E+00
DAV:   4    -0.250410391709E+03   -0.10798E-02   -0.15551E-02  4944   0.938E-01    0.510E-01
DAV:   5    -0.250409504343E+03    0.88737E-03   -0.45438E-03  5000   0.383E-01    0.709E-02
DAV:   6    -0.250409473211E+03    0.31132E-04   -0.25533E-04  4392   0.897E-02    0.591E-02
DAV:   7    -0.250409496184E+03   -0.22973E-04   -0.18131E-05  3452   0.229E-02    0.256E-02
DAV:   8    -0.250409503089E+03   -0.69049E-05   -0.21863E-06  2304   0.103E-02    0.104E-02
DAV:   9    -0.250409507087E+03   -0.39981E-05   -0.14259E-06  2300   0.951E-03
   1 F= -.25040951E+03 E0= -.25040951E+03  d E =-.101441E-44
  in kB      47.61403    47.85214    47.67774     0.00000     0.00000    -0.00000
  external pressure =       47.71 kB  Pullay stress =        0.00 kB

Al2O3 at 5 GPa, as DFT relaxed it:
R-3c; a 4.722, b 4.722, c 12.879, α 90.0, β 90.0, γ 120.0
Al 12c 0.333 0.667 0.315
O 18e 0.360 0.333 0.083
Al has 6 O at 1.84–1.95 Å.

VASP's OSZICAR for Al2O3 at 5 GPa, and the stress from its OUTCAR, to which the script adds a correction for the finite basis (the Pulay stress):
       N       E                     dE             d eps       ncg     rms          rms(c)
DAV:   1    -0.951020256237E+02   -0.95102E+02   -0.14259E+00 13640   0.103E+01    0.208E+00
DAV:   2    -0.950835730917E+02    0.18453E-01   -0.92299E-02 17368   0.314E+00    0.211E+00
DAV:   3    -0.950818185942E+02    0.17545E-02   -0.15287E-02 17312   0.881E-01    0.113E+00
DAV:   4    -0.950826051369E+02   -0.78654E-03   -0.26113E-03 16704   0.686E-01    0.427E-01
DAV:   5    -0.950825552020E+02    0.49935E-04   -0.88354E-04 17032   0.227E-01    0.244E-02
DAV:   6    -0.950825607470E+02   -0.55450E-05   -0.73263E-05 16992   0.718E-02    0.253E-02
DAV:   7    -0.950825770762E+02   -0.16329E-04   -0.28724E-06 10192   0.273E-02    0.527E-03
DAV:   8    -0.950825733408E+02    0.37354E-05   -0.13015E-06  8192   0.991E-03    0.219E-03
DAV:   9    -0.950825737296E+02   -0.38879E-06   -0.30601E-07  8184   0.896E-03
   1 F= -.95082574E+02 E0= -.95082574E+02  d E =-.159906E-27
  in kB      48.05570    48.05570    47.84848     0.00000    -0.00000    -0.00000
  external pressure =       47.99 kB  Pullay stress =        0.00 kB
